# Fermi surface and conduction: NaInAgHgO2, polymorph S175

The nominal charges in NaInAgHgO2 are Na +1, In +1, Ag +1, Hg +1 and O -2.

The Fermi surface of state S175, which stands for 100% of the polymorph at 300 K (VASP, r²SCAN without spin polarisation or U; no spin–orbit coupling; BoltzTraP2; directions are Cartesian; ± is the change on a mesh twice as coarse)
| Quantity at 300 K | Value |
| --- | --- |
| Bands that are partly filled | 3 |
| The widest one's width (eV) | 2.68 |
| States per eV and atom | 0.104 ± 0.010 |
| Mean σ/τ (10¹⁹ S/(m s)) | 13 ± 5 |
| Unscreened plasma energy along (0.00, 0.00, 1.00) (eV) | 0.049 ± 0.011 |
| Unscreened plasma energy along (0.00, 1.00, 0.00) (eV) | 2.80 ± 0.30 |
| Unscreened plasma energy along (1.00, 0.00, 0.00) (eV) | 3.3 ± 0.8 |
| Root mean square speed (10⁶ m/s) | 0.60 |
| Resistivity times free path, for grains side by side (10⁻¹⁶ Ω m²) | 51 ± 14 |
| Seebeck coefficient with one time between collisions (μV/K) | +7.6 ± 0.9 |

Conditions
The crystal conducts over twenty times worse along (0.00, 0.00, 1.00) than across it, so band transport hardly applies that way. Spin–orbit coupling, which is strong on Hg, may split bands and reshape the sheets.

Wall time and hardware
VASP, r²SCAN, the density and the bands on the dense mesh, with their sums; 24 atoms; 7620 s on 16 CPUs (AMD EPYC)
